# Phonons of HoReH8 in DFT: Ho2Re3H18

Calculated with VASP (r²SCAN+rVV10) and phonopy.

## The displacements

| Run | Atom | Displacement (Å) | Energy above the undisplaced cell (meV) | Restoring force over displacement (eV/Å²) | Electronic steps |
| --- | --- | --- | --- | --- | --- |
| 1 | H 1 | 0.0000 0.0142 0.0140 | 2.62 | 12.673 | 10 |
| 2 | H 1 | 0.0000 −0.0142 0.0140 | 0.34 | 2.117 | 11 |
| 3 | H 1 | 0.0148 0.0000 0.0134 | 0.68 | 2.313 | 11 |
| 4 | H 9 | 0.0000 0.0142 0.0140 | 0.75 | 2.464 | 11 |
| 5 | H 9 | 0.0000 −0.0142 0.0140 | 0.32 | 2.565 | 11 |
| 6 | H 9 | 0.0148 0.0000 0.0134 | 1.78 | 6.123 | 11 |
| 7 | H 13 | 0.0148 0.0000 0.0134 | 1.14 | 6.467 | 10 |
| 8 | H 13 | 0.0000 0.0142 0.0140 | 1.07 | 6.120 | 10 |
| 9 | H 25 | 0.0148 0.0000 0.0134 | 1.73 | 7.159 | 10 |
| 10 | H 25 | 0.0000 0.0142 0.0140 | 3.29 | 12.493 | 10 |
| 11 | H 49 | 0.0148 0.0000 0.0134 | 0.34 | 3.543 | 10 |
| 12 | H 49 | 0.0000 0.0142 0.0140 | 0.66 | 4.602 | 10 |
| 13 | H 57 | 0.0148 0.0000 0.0134 | 0.49 | 2.384 | 11 |
| 14 | H 57 | 0.0000 0.0142 0.0140 | 1.34 | 8.606 | 10 |
| 15 | Ho 65 | 0.0000 0.0142 0.0140 | 1.27 | 7.504 | 11 |
| 16 | Ho 65 | 0.0148 0.0000 0.0134 | 1.77 | 10.007 | 11 |
| 17 | Re 73 | 0.0148 0.0000 0.0134 | 10.97 | 52.833 | 11 |
| 18 | Re 73 | 0.0000 0.0142 0.0140 | 12.91 | 59.016 | 10 |
| 19 | H 1 | 0.0000 −0.0142 −0.0140 | 2.61 | 13.471 | 11 |
| 20 | H 1 | 0.0000 0.0142 −0.0140 | 0.51 | 2.116 | 10 |
| 21 | H 1 | −0.0148 −0.0000 −0.0134 | 0.26 | 2.298 | 11 |
| 22 | H 9 | 0.0000 −0.0142 −0.0140 | 0.25 | 2.515 | 11 |
| 23 | H 9 | 0.0000 0.0142 −0.0140 | 0.71 | 2.555 | 10 |
| 24 | H 9 | −0.0148 −0.0000 −0.0134 | 0.71 | 6.267 | 11 |
| 25 | H 13 | −0.0148 −0.0000 −0.0134 | 1.41 | 6.280 | 11 |
| 26 | H 13 | 0.0000 −0.0142 −0.0140 | 1.34 | 5.922 | 10 |
| 27 | H 25 | −0.0148 −0.0000 −0.0134 | 1.16 | 7.279 | 11 |
| 28 | H 25 | 0.0000 −0.0142 −0.0140 | 1.90 | 13.388 | 10 |
| 29 | H 49 | −0.0148 −0.0000 −0.0134 | 1.13 | 3.775 | 11 |
| 30 | H 49 | 0.0000 −0.0142 −0.0140 | 1.18 | 4.604 | 11 |
| 31 | H 57 | −0.0148 −0.0000 −0.0134 | 0.46 | 2.348 | 10 |
| 32 | H 57 | 0.0000 −0.0142 −0.0140 | 2.04 | 8.270 | 11 |
| 33 | Ho 65 | 0.0000 −0.0142 −0.0140 | 1.74 | 7.487 | 10 |
| 34 | Ho 65 | −0.0148 −0.0000 −0.0134 | 2.21 | 9.852 | 10 |
| 35 | Re 73 | −0.0148 −0.0000 −0.0134 | 10.04 | 52.231 | 10 |
| 36 | Re 73 | 0.0000 −0.0142 −0.0140 | 10.40 | 57.581 | 10 |

## The run that the report quotes

```
DAV:   4    -0.935991348018E+03   -0.19697E-01   -0.97065E-02   656   0.951E-01    0.452E+00
DAV:   5    -0.935967893477E+03    0.23455E-01   -0.31756E-02   696   0.571E-01    0.245E+00
DAV:   6    -0.935968566855E+03   -0.67338E-03   -0.58738E-03   664   0.215E-01    0.139E+00
DAV:   7    -0.935968545679E+03    0.21177E-04   -0.22746E-04   664   0.695E-02    0.827E-01
DAV:   8    -0.935968583961E+03   -0.38283E-04   -0.12285E-04   656   0.318E-02    0.318E-01
DAV:   9    -0.935968571343E+03    0.12619E-04   -0.87374E-06   496   0.129E-02    0.118E-01
DAV:  10    -0.935968570308E+03    0.10347E-05   -0.20988E-06   296   0.107E-02
   1 F= -.93596857E+03 E0= -.93596857E+03  d E =-.239794E-13
```

```
  FREE ENERGIE OF THE ION-ELECTRON SYSTEM (eV)
  ---------------------------------------------------
  free  energy   TOTEN  =      -935.96857031 eV

  energy  without entropy=     -935.96857031  energy(sigma->0) =     -935.96857031
 POSITION                                       TOTAL-FORCE (eV/Angst)
 -----------------------------------------------------------------------------------
      4.73449     -0.59630      6.04183        -0.148801      0.192949      0.202845
      4.73449      2.84875      9.44140        -0.015623     -0.004475      0.001739
      4.73449     -4.04135      9.44140        -0.014415     -0.005216      0.000912
      4.73449     -0.59630     12.84096        -0.015248     -0.004964      0.001097
      0.99306      0.59630      6.04183        -0.014865      0.004821      0.001016
      0.99306      4.04135      9.44140        -0.015344      0.005190      0.001035
      0.99306     -2.84875      9.44140        -0.015783      0.004095      0.002295
      0.99306      0.59630     12.84096        -0.014623      0.006170      0.000878
      7.31174     -1.82009     18.39971        -0.076707      0.029691      0.042721
      7.31174     -5.26514     15.00015        -0.034866     -0.016110     -0.002030
      7.31174      1.62496     15.00015        -0.035489     -0.015549     -0.001522
      7.31174     -1.82009     11.60058        -0.034951     -0.016056     -0.002014
      1.87071     -5.25607     10.09510         0.000245     -0.000346      0.009893
      1.87071     -1.81102     13.49467        -0.000229     -0.000301      0.011054
      1.87071     -1.81102      6.69554         0.000229     -0.000301      0.011054
      1.87071      1.63402     10.09510        -0.000245     -0.000346      0.009893
      3.57032     -5.07001     11.60058        -0.035706      0.015587     -0.001492
      3.57032     -1.62496     15.00015        -0.034295      0.016639     -0.002055
      3.57032     -1.62496      8.20101        -0.036814      0.015713     -0.000957
      3.57032      1.82009     11.60058        -0.033729      0.016006     -0.001411
      5.61214     -1.63402     16.89424         0.000000      0.035740      0.174244
      5.61214     -5.07907     13.49467         0.000000      0.002401      0.011588
      5.61214      1.81102     13.49467         0.000000      0.000605      0.009432
      5.61214     -1.63402     10.09510         0.000000     -0.000223      0.010739
      1.87071     -1.28942      3.24122         0.000154     -0.031070     -0.021076
      1.87071      2.15563      6.64079         0.000066     -0.031181     -0.021080
      1.87071     -4.73447      6.64079        -0.000066     -0.031181     -0.021080
      1.87071     -1.28942     10.04035        -0.000154     -0.031070     -0.021076
      5.61214      1.28942     16.83949         0.000000      0.034203     -0.024982
      5.61214     -2.15563     13.43992         0.000000      0.031107     -0.021673
      5.61214      4.73447     13.43992         0.000000      0.038551      0.079394
      5.61214      1.28942     10.04035         0.000000      0.030735     -0.020455
      6.48979      6.29379     12.84096         0.148801      0.192949      0.202845
      6.48979      2.84875      9.44140         0.015623     -0.004475      0.001739
      6.48979      2.84875     16.24053         0.014415     -0.005216      0.000912
      6.48979     -0.59630     12.84096         0.015248     -0.004964      0.001097
      0.17111      1.82009      4.80145         0.033729      0.016006     -0.001411
      0.17111      5.26514      8.20101         0.036814      0.015713     -0.000957
      0.17111     -1.62496      8.20101         0.034295      0.016639     -0.002055
      0.17111      1.82009     11.60058         0.035706      0.015587     -0.001492
      3.91254      5.07001     11.60058         0.076707      0.029691      0.042721
      3.91254      1.62496      8.20101         0.034866     -0.016110     -0.002030
      3.91254      1.62496     15.00015         0.035489     -0.015549     -0.001522
      3.91254     -1.82009     11.60058         0.034951     -0.016056     -0.002014
      2.74836      0.59630      6.04183         0.014623      0.006170      0.000878
      2.74836      4.04135      9.44140         0.015783      0.004095      0.002295
      2.74836     -2.84875      9.44140         0.015344      0.005190      0.001035
      2.74836      0.59630     12.84096         0.014865      0.004821      0.001016
      5.61214      0.04317     18.08836         0.000000      0.098502      0.034036
      5.61214     -3.40188     14.68879         0.000000     -0.007601      0.027288
      5.61214      3.48822     14.68879         0.000000     -0.012278      0.030830
      5.61214      0.04317     11.28923         0.000000     -0.009063      0.027853
      1.87071     -0.04317      4.49010         0.000484      0.009171      0.028265
      1.87071      3.40188      7.88966        -0.000164      0.008488      0.027980
      1.87071     -3.48822      7.88966         0.000164      0.008488      0.027980
      1.87071     -0.04317     11.28923        -0.000484      0.009171      0.028265
      5.61214      0.13329     15.13749         0.000000      0.025699     -0.000409
      5.61214     -3.31176     11.73792         0.000000      0.026761     -0.001261
      5.61214      3.57834     11.73792         0.000000      0.195665      0.037003
      5.61214      0.13329      8.33836         0.000000      0.028325      0.002022
      1.87071     -0.13329     15.13749        -0.000107     -0.026595     -0.000851
      1.87071     -3.57834     11.73792        -0.000325     -0.025625     -0.000630
      1.87071      3.31176     11.73792         0.000325     -0.025625     -0.000630
      1.87071     -0.13329      8.33836         0.000107     -0.026595     -0.000851
      3.74143      0.00000     16.78739        -0.003595      0.006113      0.022298
      3.74143     -3.44505     13.38782         0.002274     -0.002068      0.016854
      3.74143      3.44505     13.38782        -0.003557      0.003939      0.022700
      3.74143      0.00000      9.98826         0.002550     -0.000260      0.015265
      0.00000      0.00000      3.18913        -0.002550     -0.000260      0.015265
      0.00000      3.44505      6.58869         0.003557      0.003939      0.022700
      0.00000     -3.44505      6.58869        -0.002274     -0.002068      0.016854
      0.00000     -0.00000      9.98826         0.003595      0.006113      0.022298
      5.61214      5.33672     11.85856         0.000000     -0.888809     -0.863381
      5.61214      1.87744      8.44495         0.000000     -0.048077     -0.028408
      5.61214      1.87744     15.24408         0.000000     -0.050060     -0.031681
      5.61214     -1.56761     11.84451         0.000000     -0.050447     -0.031563
      1.87071      1.56761      5.04538        -0.002805      0.054192     -0.034390
      1.87071      5.01266      8.44495         0.001751      0.050187     -0.029648
      1.87071     -1.87744      8.44495        -0.001751      0.050187     -0.029648
      1.87071      1.56761     11.84451         0.002805      0.054192     -0.034390
 -----------------------------------------------------------------------------------
    total drift:                                0.000844     -0.000320      0.001053
```

## Frequencies at the wave vectors that the supercell holds, in THz

(0.000, 0.500, 0.500): 0.50 1.71 1.99 2.21 2.29 3.25 3.67 3.72 3.97 4.00 4.26 4.47 4.82 4.93 12.92 14.84 15.22 15.27 17.08 18.53 19.21 19.40 19.85 21.38 23.13 23.55 23.89 24.35 25.82 26.53 27.04 27.20 28.30 28.41 28.48 28.62 29.01 29.39 29.62 29.68 31.08 31.38 31.53 32.39 51.21 51.95 52.19 52.40 53.69 54.17 56.60 56.92 58.76 59.74 60.29 60.72 64.27 64.27 64.65 64.79

(0.500, 0.500, 0.000): 1.81 1.96 2.27 2.32 3.10 3.48 3.53 3.58 3.67 3.72 3.87 4.08 5.00 5.13 14.73 14.77 14.87 15.71 17.98 18.47 18.50 18.52 19.68 19.96 23.12 23.36 24.91 24.97 25.66 26.26 26.94 27.47 28.36 28.42 28.58 28.58 28.68 28.75 29.41 30.15 30.66 30.75 32.00 32.31 52.06 52.08 52.46 52.64 52.87 53.32 56.54 56.63 59.59 59.63 60.21 60.40 64.17 64.33 64.67 64.70

Further known sources of error: the mesh of k-points or wave vectors.
